# Phonons of S15 in DFT: Ca2GaBr3O10

Calculated with VASP (r²SCAN+rVV10) and phonopy.

## The displacements

| Run | Atom | Displacement (Å) | Energy above the undisplaced cell (meV) | Restoring force over displacement (eV/Å²) | Electronic steps |
| --- | --- | --- | --- | --- | --- |
| 1 | O 1 | 0.0200 0.0000 0.0000 | 8.38 | 41.260 | 31 |
| 2 | O 1 | −0.0066 0.0189 −0.0001 | 0.01 | 0.355 | 32 |
| 3 | O 1 | −0.0017 −0.0010 0.0199 | 7.52 | 37.900 | 32 |
| 4 | O 2 | 0.0200 0.0000 0.0000 | 6.07 | 31.103 | 31 |
| 5 | O 2 | −0.0066 0.0189 −0.0001 | 5.52 | 26.858 | 31 |
| 6 | O 2 | −0.0017 −0.0010 0.0199 | 6.12 | 31.261 | 31 |
| 7 | O 3 | 0.0200 0.0000 0.0000 | 10.69 | 57.351 | 32 |
| 8 | O 3 | −0.0066 0.0189 −0.0001 | 5.20 | 23.587 | 31 |
| 9 | O 3 | −0.0017 −0.0010 0.0199 | 2.34 | 12.950 | 31 |
| 10 | O 4 | 0.0200 0.0000 0.0000 | 10.09 | 49.233 | 28 |
| 11 | O 4 | −0.0066 0.0189 −0.0001 | 4.81 | 24.601 | 31 |
| 12 | O 4 | −0.0017 −0.0010 0.0199 | 4.56 | 22.836 | 31 |
| 13 | O 5 | 0.0200 0.0000 0.0000 | 7.43 | 36.597 | 32 |
| 14 | O 5 | −0.0066 0.0189 −0.0001 | 0.27 | 1.183 | 32 |
| 15 | O 5 | −0.0017 −0.0010 0.0199 | 5.22 | 25.955 | 31 |
| 16 | O 6 | 0.0200 0.0000 0.0000 | 8.96 | 43.704 | 31 |
| 17 | O 6 | −0.0066 0.0189 −0.0001 | 0.14 | 0.478 | 31 |
| 18 | O 6 | −0.0017 −0.0010 0.0199 | 6.72 | 33.767 | 31 |
| 19 | O 7 | 0.0200 0.0000 0.0000 | 5.15 | 25.589 | 31 |
| 20 | O 7 | −0.0066 0.0189 −0.0001 | 2.57 | 13.385 | 31 |
| 21 | O 7 | −0.0017 −0.0010 0.0199 | 2.98 | 14.580 | 31 |
| 22 | O 8 | 0.0200 0.0000 0.0000 | 1.76 | 8.488 | 30 |
| 23 | O 8 | −0.0066 0.0189 −0.0001 | 5.88 | 29.522 | 31 |
| 24 | O 8 | −0.0017 −0.0010 0.0199 | 5.85 | 29.148 | 31 |
| 25 | O 9 | 0.0200 0.0000 0.0000 | 10.52 | 54.227 | 31 |
| 26 | O 9 | −0.0066 0.0189 −0.0001 | 5.02 | 24.240 | 31 |
| 27 | O 9 | −0.0017 −0.0010 0.0199 | 4.56 | 22.481 | 31 |
| 28 | O 10 | 0.0200 0.0000 0.0000 | 10.88 | 51.270 | 31 |
| 29 | O 10 | −0.0066 0.0189 −0.0001 | 4.47 | 23.834 | 32 |
| 30 | O 10 | −0.0017 −0.0010 0.0199 | 2.84 | 13.050 | 31 |
| 31 | O 11 | 0.0200 0.0000 0.0000 | 8.87 | 44.758 | 32 |
| 32 | O 11 | −0.0066 0.0189 −0.0001 | 0.13 | 0.447 | 32 |
| 33 | O 11 | −0.0017 −0.0010 0.0199 | 7.11 | 35.380 | 31 |
| 34 | O 12 | 0.0200 0.0000 0.0000 | 6.15 | 29.860 | 31 |
| 35 | O 12 | −0.0066 0.0189 −0.0001 | 5.45 | 27.815 | 31 |
| 36 | O 12 | −0.0017 −0.0010 0.0199 | 6.18 | 29.953 | 31 |
| 37 | O 13 | 0.0200 0.0000 0.0000 | 1.76 | 9.212 | 31 |
| 38 | O 13 | −0.0066 0.0189 −0.0001 | 5.72 | 28.482 | 31 |
| 39 | O 13 | −0.0017 −0.0010 0.0199 | 6.07 | 30.413 | 31 |
| 40 | O 14 | 0.0200 0.0000 0.0000 | 5.00 | 25.187 | 31 |
| 41 | O 14 | −0.0066 0.0189 −0.0001 | 2.93 | 13.823 | 31 |
| 42 | O 14 | −0.0017 −0.0010 0.0199 | 3.00 | 14.959 | 31 |
| 43 | O 15 | 0.0200 0.0000 0.0000 | 7.17 | 35.736 | 31 |
| 44 | O 15 | −0.0066 0.0189 −0.0001 | 0.15 | 1.042 | 31 |
| 45 | O 15 | −0.0017 −0.0010 0.0199 | 4.96 | 25.310 | 32 |
| 46 | O 16 | 0.0200 0.0000 0.0000 | 9.31 | 47.593 | 31 |
| 47 | O 16 | −0.0066 0.0189 −0.0001 | 0.06 | 0.300 | 31 |
| 48 | O 16 | −0.0017 −0.0010 0.0199 | 6.53 | 31.857 | 31 |
| 49 | O 17 | 0.0200 0.0000 0.0000 | 3.72 | 18.546 | 31 |
| 50 | O 17 | −0.0066 0.0189 −0.0001 | 4.15 | 20.536 | 31 |
| 51 | O 17 | −0.0017 −0.0010 0.0199 | 1.66 | 8.328 | 31 |
| 52 | O 18 | 0.0200 0.0000 0.0000 | 3.87 | 18.977 | 32 |
| 53 | O 18 | −0.0066 0.0189 −0.0001 | 1.64 | 8.267 | 31 |
| 54 | O 18 | −0.0017 −0.0010 0.0199 | 2.34 | 11.609 | 31 |
| 55 | O 19 | 0.0200 0.0000 0.0000 | 1.61 | 8.263 | 31 |
| 56 | O 19 | −0.0066 0.0189 −0.0001 | 4.17 | 20.621 | 31 |
| 57 | O 19 | −0.0017 −0.0010 0.0199 | 1.54 | 7.682 | 30 |
| 58 | O 20 | 0.0200 0.0000 0.0000 | 2.97 | 15.055 | 31 |
| 59 | O 20 | −0.0066 0.0189 −0.0001 | 1.66 | 8.265 | 31 |
| 60 | O 20 | −0.0017 −0.0010 0.0199 | 2.07 | 10.291 | 31 |
| 61 | O 21 | 0.0200 0.0000 0.0000 | 8.96 | 42.571 | 31 |
| 62 | O 21 | −0.0066 0.0189 −0.0001 | 0.01 | 0.358 | 31 |
| 63 | O 21 | −0.0017 −0.0010 0.0199 | 7.17 | 37.920 | 31 |
| 64 | O 22 | 0.0200 0.0000 0.0000 | 5.34 | 25.921 | 31 |
| 65 | O 22 | −0.0066 0.0189 −0.0001 | 7.09 | 35.713 | 30 |
| 66 | O 22 | −0.0017 −0.0010 0.0199 | 5.92 | 28.528 | 31 |
| 67 | O 23 | 0.0200 0.0000 0.0000 | 11.15 | 57.531 | 32 |
| 68 | O 23 | −0.0066 0.0189 −0.0001 | 4.36 | 20.984 | 32 |
| 69 | O 23 | −0.0017 −0.0010 0.0199 | 2.79 | 14.074 | 31 |
| 70 | O 24 | 0.0200 0.0000 0.0000 | 10.53 | 53.234 | 31 |
| 71 | O 24 | −0.0066 0.0189 −0.0001 | 3.99 | 18.709 | 31 |
| 72 | O 24 | −0.0017 −0.0010 0.0199 | 4.66 | 22.434 | 31 |
| 73 | O 25 | 0.0200 0.0000 0.0000 | 7.70 | 38.192 | 32 |
| 74 | O 25 | −0.0066 0.0189 −0.0001 | 0.22 | 0.789 | 31 |
| 75 | O 25 | −0.0017 −0.0010 0.0199 | 5.31 | 25.913 | 32 |
| 76 | O 26 | 0.0200 0.0000 0.0000 | 8.63 | 41.470 | 31 |
| 77 | O 26 | −0.0066 0.0189 −0.0001 | 0.07 | 0.493 | 31 |
| 78 | O 26 | −0.0017 −0.0010 0.0199 | 7.08 | 36.856 | 31 |
| 79 | O 27 | 0.0200 0.0000 0.0000 | 1.48 | 19.509 | 33 |
| 80 | O 27 | −0.0066 0.0189 −0.0001 | 0.49 | 13.590 | 33 |
| 81 | O 27 | −0.0017 −0.0010 0.0199 | 1.51 | 21.153 | 32 |
| 82 | O 28 | 0.0200 0.0000 0.0000 | 1.73 | 8.212 | 31 |
| 83 | O 28 | −0.0066 0.0189 −0.0001 | 5.86 | 29.026 | 31 |
| 84 | O 28 | −0.0017 −0.0010 0.0199 | 6.03 | 30.272 | 31 |
| 85 | O 29 | 0.0200 0.0000 0.0000 | 11.93 | 59.261 | 31 |
| 86 | O 29 | −0.0066 0.0189 −0.0001 | 3.58 | 18.993 | 31 |
| 87 | O 29 | −0.0017 −0.0010 0.0199 | 4.26 | 22.131 | 31 |
| 88 | O 30 | 0.0200 0.0000 0.0000 | 10.52 | 51.449 | 31 |
| 89 | O 30 | −0.0066 0.0189 −0.0001 | 4.07 | 20.877 | 32 |
| 90 | O 30 | −0.0017 −0.0010 0.0199 | 2.82 | 14.121 | 31 |
| 91 | O 31 | 0.0200 0.0000 0.0000 | 8.80 | 46.297 | 31 |
| 92 | O 31 | −0.0066 0.0189 −0.0001 | 0.21 | 0.634 | 31 |
| 93 | O 31 | −0.0017 −0.0010 0.0199 | 7.49 | 35.376 | 31 |
| 94 | O 32 | 0.0200 0.0000 0.0000 | 4.93 | 25.275 | 31 |
| 95 | O 32 | −0.0066 0.0189 −0.0001 | 7.70 | 38.098 | 31 |
| 96 | O 32 | −0.0017 −0.0010 0.0199 | 5.38 | 27.515 | 31 |
| 97 | O 33 | 0.0200 0.0000 0.0000 | 1.69 | 8.960 | 31 |
| 98 | O 33 | −0.0066 0.0189 −0.0001 | 5.57 | 28.028 | 31 |
| 99 | O 33 | −0.0017 −0.0010 0.0199 | 6.39 | 31.622 | 31 |
| 100 | O 34 | 0.0200 0.0000 0.0000 | 6.49 | 19.774 | 31 |
| 101 | O 34 | −0.0066 0.0189 −0.0001 | 4.96 | 13.946 | 31 |
| 102 | O 34 | −0.0017 −0.0010 0.0199 | 6.85 | 20.894 | 32 |
| 103 | O 35 | 0.0200 0.0000 0.0000 | 6.76 | 34.365 | 32 |
| 104 | O 35 | −0.0066 0.0189 −0.0001 | 0.27 | 1.521 | 32 |
| 105 | O 35 | −0.0017 −0.0010 0.0199 | 5.00 | 25.365 | 32 |
| 106 | O 36 | 0.0200 0.0000 0.0000 | 8.55 | 44.866 | 31 |
| 107 | O 36 | −0.0066 0.0189 −0.0001 | 0.05 | 0.282 | 32 |
| 108 | O 36 | −0.0017 −0.0010 0.0199 | 7.26 | 34.515 | 31 |
| 109 | O 37 | 0.0200 0.0000 0.0000 | 3.71 | 18.557 | 31 |
| 110 | O 37 | −0.0066 0.0189 −0.0001 | 4.16 | 20.527 | 31 |
| 111 | O 37 | −0.0017 −0.0010 0.0199 | 1.67 | 8.336 | 31 |
| 112 | O 38 | 0.0200 0.0000 0.0000 | 3.85 | 18.972 | 32 |
| 113 | O 38 | −0.0066 0.0189 −0.0001 | 1.63 | 8.271 | 31 |
| 114 | O 38 | −0.0017 −0.0010 0.0199 | 2.34 | 11.617 | 31 |
| 115 | O 39 | 0.0200 0.0000 0.0000 | 1.66 | 8.291 | 31 |
| 116 | O 39 | −0.0066 0.0189 −0.0001 | 4.15 | 20.638 | 31 |
| 117 | O 39 | −0.0017 −0.0010 0.0199 | 1.57 | 7.707 | 31 |
| 118 | O 40 | 0.0200 0.0000 0.0000 | 2.99 | 15.015 | 31 |
| 119 | O 40 | −0.0066 0.0189 −0.0001 | 1.65 | 8.298 | 31 |
| 120 | O 40 | −0.0017 −0.0010 0.0199 | 2.05 | 10.272 | 31 |
| 121 | Ca 41 | 0.0200 0.0000 0.0000 | 1.29 | 6.547 | 31 |
| 122 | Ca 41 | −0.0066 0.0189 −0.0001 | 1.19 | 5.895 | 31 |
| 123 | Ca 41 | −0.0017 −0.0010 0.0199 | 1.36 | 6.957 | 31 |
| 124 | Ca 42 | 0.0200 0.0000 0.0000 | 0.99 | 5.103 | 31 |
| 125 | Ca 42 | −0.0066 0.0189 −0.0001 | 1.27 | 6.374 | 31 |
| 126 | Ca 42 | −0.0017 −0.0010 0.0199 | 1.19 | 5.784 | 31 |
| 127 | Ca 43 | 0.0200 0.0000 0.0000 | 1.42 | 7.122 | 31 |
| 128 | Ca 43 | −0.0066 0.0189 −0.0001 | 1.23 | 6.117 | 31 |
| 129 | Ca 43 | −0.0017 −0.0010 0.0199 | 1.61 | 7.898 | 32 |
| 130 | Ca 44 | 0.0200 0.0000 0.0000 | 1.46 | 7.121 | 31 |
| 131 | Ca 44 | −0.0066 0.0189 −0.0001 | 1.27 | 6.359 | 31 |
| 132 | Ca 44 | −0.0017 −0.0010 0.0199 | 1.02 | 5.240 | 31 |
| 133 | Ca 45 | 0.0200 0.0000 0.0000 | 1.28 | 6.515 | 31 |
| 134 | Ca 45 | −0.0066 0.0189 −0.0001 | 1.19 | 5.848 | 31 |
| 135 | Ca 45 | −0.0017 −0.0010 0.0199 | 1.36 | 6.929 | 31 |
| 136 | Ca 46 | 0.0200 0.0000 0.0000 | 1.01 | 5.087 | 31 |
| 137 | Ca 46 | −0.0066 0.0189 −0.0001 | 1.28 | 6.364 | 31 |
| 138 | Ca 46 | −0.0017 −0.0010 0.0199 | 1.16 | 5.773 | 31 |
| 139 | Ca 47 | 0.0200 0.0000 0.0000 | 1.40 | 7.105 | 31 |
| 140 | Ca 47 | −0.0066 0.0189 −0.0001 | 1.22 | 6.095 | 31 |
| 141 | Ca 47 | −0.0017 −0.0010 0.0199 | 1.53 | 7.897 | 31 |
| 142 | Ca 48 | 0.0200 0.0000 0.0000 | 1.42 | 7.109 | 31 |
| 143 | Ca 48 | −0.0066 0.0189 −0.0001 | 1.29 | 6.384 | 31 |
| 144 | Ca 48 | −0.0017 −0.0010 0.0199 | 1.04 | 5.238 | 31 |
| 145 | Ga 49 | 0.0200 0.0000 0.0000 | 3.91 | 19.088 | 32 |
| 146 | Ga 49 | −0.0066 0.0189 −0.0001 | 4.30 | 21.410 | 31 |
| 147 | Ga 49 | −0.0017 −0.0010 0.0199 | 3.33 | 17.205 | 31 |
| 148 | Ga 50 | 0.0200 0.0000 0.0000 | 5.14 | 25.673 | 32 |
| 149 | Ga 50 | −0.0066 0.0189 −0.0001 | 4.26 | 21.095 | 32 |
| 150 | Ga 50 | −0.0017 −0.0010 0.0199 | 3.22 | 16.547 | 31 |
| 151 | Ga 51 | 0.0200 0.0000 0.0000 | 3.83 | 19.142 | 31 |
| 152 | Ga 51 | −0.0066 0.0189 −0.0001 | 4.31 | 21.392 | 31 |
| 153 | Ga 51 | −0.0017 −0.0010 0.0199 | 3.42 | 17.159 | 32 |
| 154 | Ga 52 | 0.0200 0.0000 0.0000 | 5.15 | 25.664 | 32 |
| 155 | Ga 52 | −0.0066 0.0189 −0.0001 | 4.35 | 21.289 | 31 |
| 156 | Ga 52 | −0.0017 −0.0010 0.0199 | 3.28 | 16.645 | 31 |
| 157 | Br 53 | 0.0200 0.0000 0.0000 | 0.46 | 2.415 | 31 |
| 158 | Br 53 | −0.0066 0.0189 −0.0001 | 0.23 | 1.188 | 32 |
| 159 | Br 53 | −0.0017 −0.0010 0.0199 | 1.89 | 9.647 | 31 |
| 160 | Br 54 | 0.0200 0.0000 0.0000 | 0.74 | 3.751 | 31 |
| 161 | Br 54 | −0.0066 0.0189 −0.0001 | 0.80 | 3.505 | 31 |
| 162 | Br 54 | −0.0017 −0.0010 0.0199 | 0.62 | 2.999 | 32 |
| 163 | Br 55 | 0.0200 0.0000 0.0000 | 0.55 | 3.138 | 31 |
| 164 | Br 55 | −0.0066 0.0189 −0.0001 | 0.33 | 2.501 | 31 |
| 165 | Br 55 | −0.0017 −0.0010 0.0199 | 0.87 | 3.529 | 31 |
| 166 | Br 56 | 0.0200 0.0000 0.0000 | 0.69 | 3.516 | 31 |
| 167 | Br 56 | −0.0066 0.0189 −0.0001 | 0.46 | 2.494 | 31 |
| 168 | Br 56 | −0.0017 −0.0010 0.0199 | 0.82 | 3.565 | 31 |
| 169 | Br 57 | 0.0200 0.0000 0.0000 | 0.65 | 2.059 | 31 |
| 170 | Br 57 | −0.0066 0.0189 −0.0001 | 0.09 | 1.161 | 31 |
| 171 | Br 57 | −0.0017 −0.0010 0.0199 | 1.88 | 9.887 | 31 |
| 172 | Br 58 | 0.0200 0.0000 0.0000 | 0.34 | 1.879 | 31 |
| 173 | Br 58 | −0.0066 0.0189 −0.0001 | 1.61 | 8.145 | 31 |
| 174 | Br 58 | −0.0017 −0.0010 0.0199 | 0.51 | 2.414 | 31 |
| 175 | Br 59 | 0.0200 0.0000 0.0000 | 0.36 | 2.420 | 31 |
| 176 | Br 59 | −0.0066 0.0189 −0.0001 | 0.29 | 1.199 | 31 |
| 177 | Br 59 | −0.0017 −0.0010 0.0199 | 1.81 | 9.681 | 31 |
| 178 | Br 60 | 0.0200 0.0000 0.0000 | 0.81 | 3.732 | 31 |
| 179 | Br 60 | −0.0066 0.0189 −0.0001 | 0.92 | 3.461 | 31 |
| 180 | Br 60 | −0.0017 −0.0010 0.0199 | 0.65 | 3.005 | 31 |
| 181 | Br 61 | 0.0200 0.0000 0.0000 | 0.65 | 3.123 | 32 |
| 182 | Br 61 | −0.0066 0.0189 −0.0001 | 0.46 | 2.475 | 31 |
| 183 | Br 61 | −0.0017 −0.0010 0.0199 | 0.81 | 3.504 | 31 |
| 184 | Br 62 | 0.0200 0.0000 0.0000 | 0.73 | 3.546 | 31 |
| 185 | Br 62 | −0.0066 0.0189 −0.0001 | 0.46 | 2.464 | 31 |
| 186 | Br 62 | −0.0017 −0.0010 0.0199 | 0.81 | 3.573 | 31 |
| 187 | Br 63 | 0.0200 0.0000 0.0000 | 0.43 | 2.070 | 31 |
| 188 | Br 63 | −0.0066 0.0189 −0.0001 | 0.22 | 1.176 | 31 |
| 189 | Br 63 | −0.0017 −0.0010 0.0199 | 1.96 | 9.905 | 31 |
| 190 | Br 64 | 0.0200 0.0000 0.0000 | 0.41 | 1.895 | 31 |
| 191 | Br 64 | −0.0066 0.0189 −0.0001 | 1.61 | 8.151 | 31 |
| 192 | Br 64 | −0.0017 −0.0010 0.0199 | 0.52 | 2.458 | 31 |
| 193 | O 1 | −0.0200 −0.0000 −0.0000 | 8.80 | 44.640 | 32 |
| 194 | O 1 | 0.0066 −0.0189 0.0001 | 0.13 | 0.324 | 31 |
| 195 | O 1 | 0.0017 0.0010 −0.0199 | 7.18 | 35.542 | 32 |
| 196 | O 2 | −0.0200 −0.0000 −0.0000 | 6.11 | 29.772 | 31 |
| 197 | O 2 | 0.0066 −0.0189 0.0001 | 5.41 | 27.761 | 31 |
| 198 | O 2 | 0.0017 0.0010 −0.0199 | 6.10 | 29.885 | 31 |
| 199 | O 3 | −0.0200 −0.0000 −0.0000 | 11.00 | 51.419 | 31 |
| 200 | O 3 | 0.0066 −0.0189 0.0001 | 4.34 | 24.079 | 31 |
| 201 | O 3 | 0.0017 0.0010 −0.0199 | 2.96 | 13.471 | 31 |
| 202 | O 4 | −0.0200 −0.0000 −0.0000 | 10.55 | 54.320 | 31 |
| 203 | O 4 | 0.0066 −0.0189 0.0001 | 4.92 | 24.061 | 31 |
| 204 | O 4 | 0.0017 0.0010 −0.0199 | 4.59 | 22.506 | 31 |
| 205 | O 5 | −0.0200 −0.0000 −0.0000 | 6.77 | 34.459 | 32 |
| 206 | O 5 | 0.0066 −0.0189 0.0001 | 0.27 | 1.568 | 31 |
| 207 | O 5 | 0.0017 0.0010 −0.0199 | 4.99 | 25.236 | 32 |
| 208 | O 6 | −0.0200 −0.0000 −0.0000 | 9.34 | 47.730 | 31 |
| 209 | O 6 | 0.0066 −0.0189 0.0001 | 0.08 | 0.493 | 31 |
| 210 | O 6 | 0.0017 0.0010 −0.0199 | 6.49 | 32.105 | 31 |
| 211 | O 7 | −0.0200 −0.0000 −0.0000 | 5.00 | 24.944 | 31 |
| 212 | O 7 | 0.0066 −0.0189 0.0001 | 2.90 | 13.897 | 31 |
| 213 | O 7 | 0.0017 0.0010 −0.0199 | 2.93 | 14.980 | 31 |
| 214 | O 8 | −0.0200 −0.0000 −0.0000 | 1.78 | 9.190 | 31 |
| 215 | O 8 | 0.0066 −0.0189 0.0001 | 5.70 | 28.355 | 31 |
| 216 | O 8 | 0.0017 0.0010 −0.0199 | 6.06 | 30.372 | 31 |
| 217 | O 9 | −0.0200 −0.0000 −0.0000 | 10.13 | 49.071 | 31 |
| 218 | O 9 | 0.0066 −0.0189 0.0001 | 4.77 | 24.749 | 32 |
| 219 | O 9 | 0.0017 0.0010 −0.0199 | 4.49 | 22.754 | 32 |
| 220 | O 10 | −0.0200 −0.0000 −0.0000 | 10.78 | 57.162 | 31 |
| 221 | O 10 | 0.0066 −0.0189 0.0001 | 4.97 | 23.314 | 31 |
| 222 | O 10 | 0.0017 0.0010 −0.0199 | 2.27 | 12.508 | 31 |
| 223 | O 11 | −0.0200 −0.0000 −0.0000 | 8.36 | 41.351 | 31 |
| 224 | O 11 | 0.0066 −0.0189 0.0001 | 0.07 | 0.505 | 31 |
| 225 | O 11 | 0.0017 0.0010 −0.0199 | 7.51 | 37.655 | 32 |
| 226 | O 12 | −0.0200 −0.0000 −0.0000 | 6.08 | 31.243 | 31 |
| 227 | O 12 | 0.0066 −0.0189 0.0001 | 5.52 | 26.877 | 31 |
| 228 | O 12 | 0.0017 0.0010 −0.0199 | 6.09 | 31.375 | 31 |
| 229 | O 13 | −0.0200 −0.0000 −0.0000 | 1.78 | 8.523 | 31 |
| 230 | O 13 | 0.0066 −0.0189 0.0001 | 5.91 | 29.620 | 31 |
| 231 | O 13 | 0.0017 0.0010 −0.0199 | 5.82 | 29.118 | 31 |
| 232 | O 14 | −0.0200 −0.0000 −0.0000 | 5.22 | 25.865 | 32 |
| 233 | O 14 | 0.0066 −0.0189 0.0001 | 2.51 | 13.326 | 31 |
| 234 | O 14 | 0.0017 0.0010 −0.0199 | 2.92 | 14.510 | 31 |
| 235 | O 15 | −0.0200 −0.0000 −0.0000 | 7.61 | 38.076 | 31 |
| 236 | O 15 | 0.0066 −0.0189 0.0001 | 0.20 | 0.751 | 31 |
| 237 | O 15 | 0.0017 0.0010 −0.0199 | 5.33 | 25.914 | 32 |
| 238 | O 16 | −0.0200 −0.0000 −0.0000 | 8.95 | 43.561 | 31 |
| 239 | O 16 | 0.0066 −0.0189 0.0001 | 0.08 | 0.310 | 31 |
| 240 | O 16 | 0.0017 0.0010 −0.0199 | 6.56 | 33.616 | 31 |
| 241 | O 17 | −0.0200 −0.0000 −0.0000 | 3.84 | 19.270 | 31 |
| 242 | O 17 | 0.0066 −0.0189 0.0001 | 4.22 | 21.312 | 31 |
| 243 | O 17 | 0.0017 0.0010 −0.0199 | 1.74 | 8.555 | 31 |
| 244 | O 18 | −0.0200 −0.0000 −0.0000 | 3.97 | 20.226 | 31 |
| 245 | O 18 | 0.0066 −0.0189 0.0001 | 1.68 | 8.350 | 31 |
| 246 | O 18 | 0.0017 0.0010 −0.0199 | 2.29 | 11.620 | 31 |
| 247 | O 19 | −0.0200 −0.0000 −0.0000 | 1.67 | 8.151 | 31 |
| 248 | O 19 | 0.0066 −0.0189 0.0001 | 4.23 | 21.413 | 31 |
| 249 | O 19 | 0.0017 0.0010 −0.0199 | 1.59 | 7.881 | 31 |
| 250 | O 20 | −0.0200 −0.0000 −0.0000 | 3.01 | 14.850 | 31 |
| 251 | O 20 | 0.0066 −0.0189 0.0001 | 1.66 | 8.356 | 31 |
| 252 | O 20 | 0.0017 0.0010 −0.0199 | 2.04 | 10.266 | 31 |
| 253 | O 21 | −0.0200 −0.0000 −0.0000 | 8.80 | 46.206 | 32 |
| 254 | O 21 | 0.0066 −0.0189 0.0001 | 0.17 | 0.522 | 31 |
| 255 | O 21 | 0.0017 0.0010 −0.0199 | 7.53 | 35.581 | 31 |
| 256 | O 22 | −0.0200 −0.0000 −0.0000 | 4.89 | 25.229 | 31 |
| 257 | O 22 | 0.0066 −0.0189 0.0001 | 7.64 | 38.120 | 28 |
| 258 | O 22 | 0.0017 0.0010 −0.0199 | 5.31 | 27.519 | 31 |
| 259 | O 23 | −0.0200 −0.0000 −0.0000 | 10.62 | 51.585 | 32 |
| 260 | O 23 | 0.0066 −0.0189 0.0001 | 4.07 | 21.139 | 31 |
| 261 | O 23 | 0.0017 0.0010 −0.0199 | 2.92 | 14.518 | 31 |
| 262 | O 24 | −0.0200 −0.0000 −0.0000 | 11.96 | 59.350 | 31 |
| 263 | O 24 | 0.0066 −0.0189 0.0001 | 3.51 | 18.790 | 31 |
| 264 | O 24 | 0.0017 0.0010 −0.0199 | 4.17 | 22.113 | 31 |
| 265 | O 25 | −0.0200 −0.0000 −0.0000 | 7.09 | 35.823 | 31 |
| 266 | O 25 | 0.0066 −0.0189 0.0001 | 0.15 | 1.087 | 31 |
| 267 | O 25 | 0.0017 0.0010 −0.0199 | 4.92 | 25.212 | 32 |
| 268 | O 26 | −0.0200 −0.0000 −0.0000 | 8.64 | 45.003 | 31 |
| 269 | O 26 | 0.0066 −0.0189 0.0001 | 0.12 | 0.484 | 31 |
| 270 | O 26 | 0.0017 0.0010 −0.0199 | 7.24 | 34.684 | 31 |
| 271 | O 27 | −0.0200 −0.0000 −0.0000 | 6.32 | 19.440 | 32 |
| 272 | O 27 | 0.0066 −0.0189 0.0001 | 5.03 | 14.049 | 31 |
| 273 | O 27 | 0.0017 0.0010 −0.0199 | 6.88 | 20.900 | 31 |
| 274 | O 28 | −0.0200 −0.0000 −0.0000 | 1.71 | 8.925 | 31 |
| 275 | O 28 | 0.0066 −0.0189 0.0001 | 5.54 | 27.909 | 31 |
| 276 | O 28 | 0.0017 0.0010 −0.0199 | 6.37 | 31.714 | 31 |
| 277 | O 29 | −0.0200 −0.0000 −0.0000 | 10.53 | 53.155 | 31 |
| 278 | O 29 | 0.0066 −0.0189 0.0001 | 4.00 | 18.924 | 31 |
| 279 | O 29 | 0.0017 0.0010 −0.0199 | 4.67 | 22.432 | 31 |
| 280 | O 30 | −0.0200 −0.0000 −0.0000 | 11.20 | 57.405 | 32 |
| 281 | O 30 | 0.0066 −0.0189 0.0001 | 4.24 | 20.693 | 31 |
| 282 | O 30 | 0.0017 0.0010 −0.0199 | 2.70 | 13.671 | 31 |
| 283 | O 31 | −0.0200 −0.0000 −0.0000 | 8.98 | 42.616 | 32 |
| 284 | O 31 | 0.0066 −0.0189 0.0001 | 0.02 | 0.480 | 31 |
| 285 | O 31 | 0.0017 0.0010 −0.0199 | 7.13 | 37.690 | 31 |
| 286 | O 32 | −0.0200 −0.0000 −0.0000 | 5.32 | 25.983 | 31 |
| 287 | O 32 | 0.0066 −0.0189 0.0001 | 7.06 | 35.698 | 30 |
| 288 | O 32 | 0.0017 0.0010 −0.0199 | 5.83 | 28.546 | 31 |
| 289 | O 33 | −0.0200 −0.0000 −0.0000 | 1.77 | 8.263 | 31 |
| 290 | O 33 | 0.0066 −0.0189 0.0001 | 5.87 | 29.117 | 31 |
| 291 | O 33 | 0.0017 0.0010 −0.0199 | 5.94 | 30.240 | 31 |
| 292 | O 34 | −0.0200 −0.0000 −0.0000 | 1.44 | 19.825 | 31 |
| 293 | O 34 | 0.0066 −0.0189 0.0001 | 0.53 | 13.510 | 33 |
| 294 | O 34 | 0.0017 0.0010 −0.0199 | 1.55 | 21.047 | 32 |
| 295 | O 35 | −0.0200 −0.0000 −0.0000 | 7.37 | 36.485 | 32 |
| 296 | O 35 | 0.0066 −0.0189 0.0001 | 0.23 | 1.136 | 31 |
| 297 | O 35 | 0.0017 0.0010 −0.0199 | 5.30 | 26.021 | 32 |
| 298 | O 36 | −0.0200 −0.0000 −0.0000 | 8.67 | 41.323 | 31 |
| 299 | O 36 | 0.0066 −0.0189 0.0001 | 0.06 | 0.301 | 31 |
| 300 | O 36 | 0.0017 0.0010 −0.0199 | 6.92 | 36.638 | 31 |
| 301 | O 37 | −0.0200 −0.0000 −0.0000 | 3.86 | 19.279 | 31 |
| 302 | O 37 | 0.0066 −0.0189 0.0001 | 4.20 | 21.304 | 31 |
| 303 | O 37 | 0.0017 0.0010 −0.0199 | 1.74 | 8.545 | 31 |
| 304 | O 38 | −0.0200 −0.0000 −0.0000 | 3.99 | 20.243 | 31 |
| 305 | O 38 | 0.0066 −0.0189 0.0001 | 1.71 | 8.353 | 31 |
| 306 | O 38 | 0.0017 0.0010 −0.0199 | 2.28 | 11.619 | 31 |
| 307 | O 39 | −0.0200 −0.0000 −0.0000 | 1.63 | 8.181 | 31 |
| 308 | O 39 | 0.0066 −0.0189 0.0001 | 4.25 | 21.434 | 31 |
| 309 | O 39 | 0.0017 0.0010 −0.0199 | 1.57 | 7.892 | 31 |
| 310 | O 40 | −0.0200 −0.0000 −0.0000 | 2.97 | 14.812 | 31 |
| 311 | O 40 | 0.0066 −0.0189 0.0001 | 1.69 | 8.379 | 31 |
| 312 | O 40 | 0.0017 0.0010 −0.0199 | 2.05 | 10.273 | 31 |
| 313 | Ca 41 | −0.0200 −0.0000 −0.0000 | 1.30 | 6.428 | 31 |
| 314 | Ca 41 | 0.0066 −0.0189 0.0001 | 1.16 | 5.911 | 31 |
| 315 | Ca 41 | 0.0017 0.0010 −0.0199 | 1.37 | 6.652 | 31 |
| 316 | Ca 42 | −0.0200 −0.0000 −0.0000 | 1.07 | 5.178 | 31 |
| 317 | Ca 42 | 0.0066 −0.0189 0.0001 | 1.27 | 6.317 | 31 |
| 318 | Ca 42 | 0.0017 0.0010 −0.0199 | 1.08 | 5.575 | 31 |
| 319 | Ca 43 | −0.0200 −0.0000 −0.0000 | 1.45 | 7.210 | 31 |
| 320 | Ca 43 | 0.0066 −0.0189 0.0001 | 1.25 | 6.271 | 31 |
| 321 | Ca 43 | 0.0017 0.0010 −0.0199 | 1.64 | 8.302 | 31 |
| 322 | Ca 44 | −0.0200 −0.0000 −0.0000 | 1.39 | 7.130 | 31 |
| 323 | Ca 44 | 0.0066 −0.0189 0.0001 | 1.26 | 6.285 | 31 |
| 324 | Ca 44 | 0.0017 0.0010 −0.0199 | 1.04 | 5.081 | 31 |
| 325 | Ca 45 | −0.0200 −0.0000 −0.0000 | 1.30 | 6.397 | 31 |
| 326 | Ca 45 | 0.0066 −0.0189 0.0001 | 1.15 | 5.883 | 31 |
| 327 | Ca 45 | 0.0017 0.0010 −0.0199 | 1.35 | 6.631 | 31 |
| 328 | Ca 46 | −0.0200 −0.0000 −0.0000 | 1.04 | 5.155 | 31 |
| 329 | Ca 46 | 0.0066 −0.0189 0.0001 | 1.26 | 6.298 | 31 |
| 330 | Ca 46 | 0.0017 0.0010 −0.0199 | 1.11 | 5.569 | 31 |
| 331 | Ca 47 | −0.0200 −0.0000 −0.0000 | 1.46 | 7.192 | 31 |
| 332 | Ca 47 | 0.0066 −0.0189 0.0001 | 1.25 | 6.239 | 31 |
| 333 | Ca 47 | 0.0017 0.0010 −0.0199 | 1.70 | 8.287 | 31 |
| 334 | Ca 48 | −0.0200 −0.0000 −0.0000 | 1.43 | 7.110 | 31 |
| 335 | Ca 48 | 0.0066 −0.0189 0.0001 | 1.25 | 6.303 | 31 |
| 336 | Ca 48 | 0.0017 0.0010 −0.0199 | 1.02 | 5.075 | 31 |
| 337 | Ga 49 | −0.0200 −0.0000 −0.0000 | 3.64 | 18.104 | 31 |
| 338 | Ga 49 | 0.0066 −0.0189 0.0001 | 4.29 | 21.113 | 31 |
| 339 | Ga 49 | 0.0017 0.0010 −0.0199 | 3.46 | 17.074 | 32 |
| 340 | Ga 50 | −0.0200 −0.0000 −0.0000 | 5.00 | 25.042 | 32 |
| 341 | Ga 50 | 0.0066 −0.0189 0.0001 | 4.37 | 21.357 | 31 |
| 342 | Ga 50 | 0.0017 0.0010 −0.0199 | 3.29 | 16.523 | 32 |
| 343 | Ga 51 | −0.0200 −0.0000 −0.0000 | 3.70 | 17.989 | 31 |
| 344 | Ga 51 | 0.0066 −0.0189 0.0001 | 4.28 | 21.165 | 32 |
| 345 | Ga 51 | 0.0017 0.0010 −0.0199 | 3.44 | 17.173 | 31 |
| 346 | Ga 52 | −0.0200 −0.0000 −0.0000 | 5.00 | 25.049 | 32 |
| 347 | Ga 52 | 0.0066 −0.0189 0.0001 | 4.31 | 21.205 | 31 |
| 348 | Ga 52 | 0.0017 0.0010 −0.0199 | 3.23 | 16.423 | 32 |
| 349 | Br 53 | −0.0200 −0.0000 −0.0000 | 0.49 | 2.308 | 31 |
| 350 | Br 53 | 0.0066 −0.0189 0.0001 | 0.24 | 1.183 | 31 |
| 351 | Br 53 | 0.0017 0.0010 −0.0199 | 2.08 | 10.325 | 32 |
| 352 | Br 54 | −0.0200 −0.0000 −0.0000 | 0.77 | 3.773 | 31 |
| 353 | Br 54 | 0.0066 −0.0189 0.0001 | 0.59 | 3.466 | 31 |
| 354 | Br 54 | 0.0017 0.0010 −0.0199 | 0.58 | 2.998 | 31 |
| 355 | Br 55 | −0.0200 −0.0000 −0.0000 | 0.71 | 3.136 | 31 |
| 356 | Br 55 | 0.0066 −0.0189 0.0001 | 0.67 | 2.508 | 31 |
| 357 | Br 55 | 0.0017 0.0010 −0.0199 | 0.54 | 3.504 | 31 |
| 358 | Br 56 | −0.0200 −0.0000 −0.0000 | 0.72 | 3.521 | 31 |
| 359 | Br 56 | 0.0066 −0.0189 0.0001 | 0.54 | 2.489 | 31 |
| 360 | Br 56 | 0.0017 0.0010 −0.0199 | 0.61 | 3.540 | 31 |
| 361 | Br 57 | −0.0200 −0.0000 −0.0000 | 0.18 | 2.110 | 31 |
| 362 | Br 57 | 0.0066 −0.0189 0.0001 | 0.38 | 1.168 | 31 |
| 363 | Br 57 | 0.0017 0.0010 −0.0199 | 2.23 | 10.619 | 31 |
| 364 | Br 58 | −0.0200 −0.0000 −0.0000 | 0.41 | 1.863 | 31 |
| 365 | Br 58 | 0.0066 −0.0189 0.0001 | 1.64 | 8.113 | 31 |
| 366 | Br 58 | 0.0017 0.0010 −0.0199 | 0.47 | 2.487 | 32 |
| 367 | Br 59 | −0.0200 −0.0000 −0.0000 | 0.59 | 2.309 | 31 |
| 368 | Br 59 | 0.0066 −0.0189 0.0001 | 0.19 | 1.203 | 31 |
| 369 | Br 59 | 0.0017 0.0010 −0.0199 | 2.20 | 10.331 | 31 |
| 370 | Br 60 | −0.0200 −0.0000 −0.0000 | 0.69 | 3.754 | 31 |
| 371 | Br 60 | 0.0066 −0.0189 0.0001 | 0.45 | 3.410 | 32 |
| 372 | Br 60 | 0.0017 0.0010 −0.0199 | 0.56 | 2.990 | 31 |
| 373 | Br 61 | −0.0200 −0.0000 −0.0000 | 0.60 | 3.121 | 31 |
| 374 | Br 61 | 0.0066 −0.0189 0.0001 | 0.54 | 2.489 | 31 |
| 375 | Br 61 | 0.0017 0.0010 −0.0199 | 0.60 | 3.477 | 31 |
| 376 | Br 62 | −0.0200 −0.0000 −0.0000 | 0.69 | 3.552 | 31 |
| 377 | Br 62 | 0.0066 −0.0189 0.0001 | 0.53 | 2.463 | 31 |
| 378 | Br 62 | 0.0017 0.0010 −0.0199 | 0.62 | 3.543 | 31 |
| 379 | Br 63 | −0.0200 −0.0000 −0.0000 | 0.41 | 2.135 | 31 |
| 380 | Br 63 | 0.0066 −0.0189 0.0001 | 0.25 | 1.185 | 31 |
| 381 | Br 63 | 0.0017 0.0010 −0.0199 | 2.16 | 10.649 | 31 |
| 382 | Br 64 | −0.0200 −0.0000 −0.0000 | 0.35 | 1.881 | 31 |
| 383 | Br 64 | 0.0066 −0.0189 0.0001 | 1.65 | 8.128 | 31 |
| 384 | Br 64 | 0.0017 0.0010 −0.0199 | 0.48 | 2.535 | 31 |

## The run that the report quotes

```
DAV:  25    -0.600608341525E+03    0.10634E-03   -0.34529E-04  7256   0.754E-02    0.895E-02
DAV:  26    -0.600608299791E+03    0.41734E-04   -0.41588E-04  8720   0.748E-02    0.442E-02
DAV:  27    -0.600608294905E+03    0.48861E-05   -0.47938E-05  6936   0.228E-02    0.375E-02
DAV:  28    -0.600608280146E+03    0.14759E-04   -0.23041E-05  6704   0.217E-02    0.314E-02
DAV:  29    -0.600608267890E+03    0.12256E-04   -0.10124E-05  5592   0.170E-02    0.192E-02
DAV:  30    -0.600608259517E+03    0.83730E-05   -0.97696E-06  5640   0.164E-02    0.103E-02
DAV:  31    -0.600608258256E+03    0.12603E-05   -0.58812E-06  4600   0.996E-03
   1 F= -.60060826E+03 E0= -.60060826E+03  d E =-.274008E-32  mag=    32.0000
```

```
  FREE ENERGIE OF THE ION-ELECTRON SYSTEM (eV)
  ---------------------------------------------------
  free  energy   TOTEN  =      -600.60825826 eV

  energy  without entropy=     -600.60825826  energy(sigma->0) =     -600.60825826
 POSITION                                       TOTAL-FORCE (eV/Angst)
 -----------------------------------------------------------------------------------
      2.49012      3.35247      0.20633         0.000520      0.002778     -0.001500
      6.84046      2.92211      1.81063         0.005966     -0.004374      0.004213
      1.54136      3.36031     11.72917         0.027130     -0.014604      0.015283
     -0.82978      1.97611     12.90694        -0.005811      0.003093      0.004544
      4.59735      4.45057     14.07921        -0.008576     -0.004098     -0.004410
      3.25762      0.72478      1.90858        -0.003763     -0.002790     -0.001198
      3.13944      0.31740     13.76695        -0.003669      0.007155     -0.001211
      3.97535      4.03502      2.65796        -0.002174     -0.001424      0.001236
     -1.81657      2.34929     13.49558         0.007088     -0.005719     -0.003835
      2.55774      3.01147     12.28081        -0.021028      0.008113     -0.012758
      1.59182      3.02829      0.94626        -0.003433     -0.002360      0.002497
     -0.80541      2.42547      2.59420        -0.005943      0.003601     -0.005975
      4.37630      4.95659      1.98786         0.004362      0.003276     -0.004575
      3.82851      1.09072     14.38931         0.003198     -0.007751      0.000310
      0.08128      0.38369      0.06687         0.003695      0.003450      0.005078
      2.32504      0.39787      2.60419         0.003184      0.002407     -0.001682
      7.00620      0.63164      7.81906         0.000494     -0.001025      0.003294
     -0.42837      4.26744      7.67281        -0.001517      0.000582      0.001201
      5.43622      3.00760      7.81280         0.002156     -0.000524      0.002262
      4.23074      0.04746      7.69353         0.002172      0.001171      0.000931
      0.68420      8.53023      0.19339        -0.016197     -0.002503      0.011255
      5.08823      8.25427      1.84449        -0.010290      0.004098     -0.013171
     -0.26587      8.52247     11.70209         0.003658     -0.007045      0.003801
     -2.68399      7.23219     12.92240         1.203587     -0.322122     -0.676149
      2.77928      9.69328     14.03419        -0.006237     -0.003905     -0.006789
      1.40441      5.90760      1.87422        -0.011237     -0.002925      0.009846
      1.45760      5.56271     13.78273         0.119519      0.161319      0.153678
      2.17269      9.26161      2.62960        -0.003179     -0.005383      0.003727
     -3.69165      7.50236     13.49654        -1.194679      0.322244      0.678453
      0.75125      8.21801     12.27765        -0.002450      0.004692     -0.001863
     -0.22975      8.25861      0.93576         0.013438      0.001161     -0.015148
     -2.62226      7.61155      2.58124         0.008190     -0.005708      0.010313
      2.56691     10.17376      1.94300         0.005132      0.006543     -0.007095
      2.06846      6.31685     14.50805        -0.126272     -0.159903     -0.151360
     -1.75175      5.59477      0.07889         0.009364      0.004043      0.005123
      0.49698      5.59005      2.60662         0.012134      0.005556     -0.012459
      5.18968      5.84331      7.79849         0.000433     -0.000910      0.002555
     -2.24458      9.47624      7.65793        -0.001422      0.002360      0.001627
      3.62024      8.21778      7.79207         0.000476     -0.000019      0.001298
      2.41611      5.25489      7.67106         0.000899      0.002124      0.001858
      2.50744      0.42298      6.22222         0.000774     -0.000854      0.002035
     -0.96502      2.43308      6.37563         0.000904      0.001324     -0.000229
      1.04019      4.61883      9.36080        -0.000511      0.000707     -0.000728
      3.98010      4.15032      6.38225        -0.001096      0.000427      0.002496
      0.69198      5.63158      6.19857         0.000811     -0.000979      0.001670
     -2.78141      7.64573      6.35543         0.000086      0.000335      0.001018
     -0.77659      9.82555      9.34805         0.001248      0.000852      0.002692
      2.15943      9.36054      6.36951         0.000469      0.000039      0.001437
      5.35190      1.27506      8.44940        -0.001511     -0.000248      0.003246
     -2.07058      4.53939      8.42626        -0.002780     -0.000746      0.002341
      3.53428      6.48522      8.42782         0.002977     -0.000037     -0.001198
     -3.88740      9.74819      8.41026        -0.003548     -0.003141     -0.001694
     -1.64484      4.60088     10.75002         0.000315      0.001181     -0.001582
      1.57945      3.09768      4.97530         0.000928     -0.004799     -0.000124
      4.96473      1.52255      4.89625         0.004159      0.010521     -0.005896
     -0.10264     -0.23329      4.90087         0.000657      0.002727     -0.003411
      4.99807      1.02369     10.77100        -0.011895      0.003958      0.002432
      1.93473      2.08273      8.60636         0.001570      0.001264     -0.001101
     -3.46198      9.79561     10.73388         0.005409      0.001123      0.004884
     -0.23795      8.31544      4.95335        -0.002957     -0.013074     -0.002002
      3.14768      6.73714      4.87405        -0.001015      0.001951     -0.003607
     -1.91895      4.97412      4.88109        -0.000897      0.001705     -0.002818
      3.17263      6.24278     10.74895        -0.001536      0.000712     -0.001319
      0.12786      7.29816      8.57410        -0.001481      0.000382     -0.001747
 -----------------------------------------------------------------------------------
    total drift:                                0.000451     -0.019185      0.001307
```

## Frequencies at the wave vectors that the supercell holds, in THz

Further known sources of error: the form of the fit or interpolation; the phonons' missing dipole–dipole term.
